# Phonons of SrSiO3 in DFT: Sr2CdSi6Pb3O18

Calculated with VASP (r²SCAN+rVV10) and phonopy.

## The displacements

| Run | Atom | Displacement (Å) | Energy above the undisplaced cell (meV) | Restoring force over displacement (eV/Å²) | Electronic steps |
| --- | --- | --- | --- | --- | --- |
| 1 | O 1 | 0.0073 0.0000 −0.0186 | 7.78 | 39.716 | 11 |
| 2 | O 1 | −0.0200 0.0000 0.0000 | 2.64 | 12.655 | 11 |
| 3 | O 1 | −0.0100 0.0173 0.0000 | 1.25 | 5.851 | 11 |
| 4 | O 13 | 0.0073 0.0000 −0.0186 | 3.90 | 18.919 | 10 |
| 5 | O 13 | −0.0200 0.0000 0.0000 | 2.84 | 14.017 | 11 |
| 6 | O 13 | −0.0100 0.0173 0.0000 | 1.16 | 5.755 | 11 |
| 7 | O 25 | 0.0073 0.0000 −0.0186 | 2.09 | 10.145 | 11 |
| 8 | O 25 | −0.0200 0.0000 0.0000 | 4.20 | 20.442 | 11 |
| 9 | O 25 | −0.0100 0.0173 0.0000 | 4.22 | 20.430 | 11 |
| 10 | O 37 | 0.0073 0.0000 −0.0186 | 5.64 | 27.368 | 11 |
| 11 | O 37 | −0.0200 0.0000 0.0000 | 1.25 | 5.883 | 11 |
| 12 | O 37 | −0.0100 0.0173 0.0000 | 2.82 | 13.842 | 11 |
| 13 | O 49 | −0.0100 0.0173 0.0000 | 4.33 | 21.539 | 11 |
| 14 | O 49 | 0.0073 0.0000 −0.0186 | 2.81 | 13.783 | 10 |
| 15 | Si 55 | 0.0073 0.0000 −0.0186 | 11.86 | 58.520 | 11 |
| 16 | Si 55 | −0.0200 0.0000 0.0000 | 7.84 | 38.986 | 11 |
| 17 | Si 55 | −0.0100 0.0173 0.0000 | 7.26 | 35.969 | 11 |
| 18 | Si 67 | −0.0100 0.0173 0.0000 | 7.93 | 39.576 | 11 |
| 19 | Si 67 | 0.0073 0.0000 −0.0186 | 12.10 | 60.274 | 11 |
| 20 | Sr 73 | 0.0073 0.0000 −0.0186 | 1.64 | 7.929 | 11 |
| 21 | Sr 73 | −0.0200 0.0000 0.0000 | 1.44 | 6.858 | 11 |
| 22 | Sr 73 | −0.0100 0.0173 0.0000 | 1.48 | 6.880 | 11 |
| 23 | Sr 85 | 0.0073 0.0000 −0.0186 | 1.60 | 7.690 | 11 |
| 24 | Sr 85 | −0.0200 0.0000 0.0000 | 1.75 | 8.452 | 11 |
| 25 | Sr 85 | −0.0100 0.0173 0.0000 | 1.02 | 4.800 | 11 |
| 26 | O 1 | −0.0073 0.0000 0.0186 | 7.47 | 36.085 | 11 |
| 27 | O 1 | 0.0200 0.0000 −0.0000 | 2.51 | 12.513 | 11 |
| 28 | O 1 | 0.0100 −0.0173 −0.0000 | 1.21 | 5.844 | 11 |
| 29 | O 13 | −0.0073 0.0000 0.0186 | 3.95 | 19.733 | 11 |
| 30 | O 13 | 0.0200 0.0000 −0.0000 | 2.87 | 13.950 | 11 |
| 31 | O 13 | 0.0100 −0.0173 −0.0000 | 1.25 | 5.724 | 11 |
| 32 | O 25 | −0.0073 0.0000 0.0186 | 2.13 | 10.362 | 11 |
| 33 | O 25 | 0.0200 0.0000 −0.0000 | 4.37 | 21.800 | 11 |
| 34 | O 25 | 0.0100 −0.0173 −0.0000 | 4.33 | 21.745 | 11 |
| 35 | O 37 | −0.0073 0.0000 0.0186 | 5.80 | 29.281 | 11 |
| 36 | O 37 | 0.0200 0.0000 −0.0000 | 1.22 | 5.891 | 11 |
| 37 | O 37 | 0.0100 −0.0173 −0.0000 | 2.82 | 13.769 | 11 |
| 38 | O 49 | 0.0100 −0.0173 −0.0000 | 4.14 | 20.229 | 11 |
| 39 | Si 55 | −0.0073 0.0000 0.0186 | 12.23 | 61.508 | 11 |
| 40 | Si 55 | 0.0200 0.0000 −0.0000 | 8.34 | 41.347 | 11 |
| 41 | Si 55 | 0.0100 −0.0173 −0.0000 | 7.24 | 35.950 | 11 |
| 42 | Si 67 | 0.0100 −0.0173 −0.0000 | 8.49 | 41.961 | 11 |
| 43 | Sr 73 | −0.0073 0.0000 0.0186 | 1.63 | 7.858 | 11 |
| 44 | Sr 73 | 0.0200 0.0000 −0.0000 | 1.41 | 6.767 | 11 |
| 45 | Sr 73 | 0.0100 −0.0173 −0.0000 | 1.41 | 6.993 | 11 |
| 46 | O 49 | −0.0073 0.0000 0.0186 | 2.81 | 13.784 | 11 |
| 47 | Si 67 | −0.0073 0.0000 0.0186 | 12.10 | 60.273 | 11 |
| 48 | Sr 85 | −0.0073 0.0000 0.0186 | 1.60 | 7.689 | 11 |
| 49 | Sr 85 | 0.0200 0.0000 −0.0000 | 1.75 | 8.451 | 11 |
| 50 | Sr 85 | 0.0100 −0.0173 −0.0000 | 1.02 | 4.800 | 11 |

## The run that the report quotes

```
DAV:   5    -0.111751718953E+04   -0.11662E-02   -0.17048E-02   968   0.345E-01    0.256E-01
DAV:   6    -0.111751706746E+04    0.12207E-03   -0.13038E-03  1152   0.174E-01    0.123E-01
DAV:   7    -0.111751715876E+04   -0.91307E-04   -0.66667E-04  1096   0.742E-02    0.808E-02
DAV:   8    -0.111751712215E+04    0.36616E-04   -0.28832E-04  1176   0.719E-02    0.379E-02
DAV:   9    -0.111751713803E+04   -0.15880E-04   -0.80814E-05  1000   0.215E-02    0.455E-02
DAV:  10    -0.111751713420E+04    0.38242E-05   -0.21424E-05   944   0.214E-02    0.797E-03
DAV:  11    -0.111751713399E+04    0.21652E-06   -0.36936E-06   568   0.657E-03
   1 F= -.11175171E+04 E0= -.11175171E+04  d E =-.884978E-14
```

```
  FREE ENERGIE OF THE ION-ELECTRON SYSTEM (eV)
  ---------------------------------------------------
  free  energy   TOTEN  =     -1117.51713399 eV

  energy  without entropy=    -1117.51713399  energy(sigma->0) =    -1117.51713399
 POSITION                                       TOTAL-FORCE (eV/Angst)
 -----------------------------------------------------------------------------------
    -13.42474     10.01624     -1.05371        -0.238119     -0.124182      0.579811
     -7.28442      6.45892     -1.05404         0.002313     -0.000516     -0.001434
    -13.42474      2.90159     -1.05371         0.002888      0.000706     -0.001190
     -9.14159     10.01624     -3.99996         0.006977      0.000115     -0.000748
     -3.00127      6.45892     -4.00029        -0.004410     -0.001742      0.006882
     -9.14159      2.90159     -3.99996        -0.005333      0.003004      0.007081
     -1.00630      0.65574     -9.05527        -0.010242     -0.003752     -0.006794
     -1.00630      7.77039     -9.05527         0.004663      0.003107     -0.004331
     -7.14663      4.21306     -9.05494        -0.001481      0.000380      0.000344
     -5.28945      0.65574     -6.10902         0.009254      0.001829     -0.018759
     -5.28945      7.77039     -6.10902        -0.000242     -0.001809     -0.005449
    -11.42978      4.21306     -6.10869         0.002256     -0.000486     -0.003808
    -13.48560      9.99795     -3.88909         0.104526      0.080454      0.386527
     -7.34527      6.44062     -3.88941        -0.000935      0.001793      0.001014
     -1.20494      2.88329     -3.88974        -0.000547      0.002181      0.000671
     -9.08074      9.99795     -1.16458         0.014578      0.002510      0.013151
    -15.22107      6.44062     -1.16425         0.004787      0.006990      0.004004
     -9.08074      2.88329     -1.16458         0.006054     -0.005047      0.005258
     -0.94545      0.67403     -6.21989         0.000915     -0.002282     -0.005582
    -13.22610      7.78868     -6.21924        -0.000217     -0.007241     -0.009355
     -7.08577      4.23136     -6.21956         0.001493      0.001023     -0.002679
     -5.35030      0.67403     -8.94440         0.004120     -0.005166     -0.013732
     -5.35030      7.78868     -8.94440        -0.006901      0.000174     -0.003935
      0.79002      4.23136     -8.94472        -0.002223     -0.000471     -0.001316
     -6.46821      1.35369     -2.51024        -0.030861     -0.023387      0.069630
     -6.46821      8.46834     -2.51024         0.003061     -0.001800      0.001356
    -12.60853      4.91101     -2.50991         0.000270     -0.002820      0.002172
     -3.81748      1.35369     -2.54409         0.002613      0.009363      0.002855
    -16.09813      8.46834     -2.54343         0.001976     -0.000510      0.009492
     -9.95780      4.91101     -2.54376         0.000332     -0.004105      0.003976
     -7.96284      9.31829     -7.59874        -0.001034      0.003132     -0.005416
     -1.82251      5.76096     -7.59907        -0.001993     -0.000016     -0.002999
     -7.96284      2.20364     -7.59874        -0.000110      0.004383     -0.003500
    -10.61357      9.31829     -7.56489         0.003423      0.001444     -0.010588
     -4.47324      5.76096     -7.56522         0.000966      0.001196     -0.002310
      1.66708      2.20364     -7.56555        -0.001212      0.004327     -0.001914
     -5.16657      3.09963     -3.93900        -0.001320      0.002265      0.005122
     -5.16657     10.21429     -3.93900        -0.001246      0.000914      0.005918
    -11.30689      6.65696     -3.93867         0.002446     -0.006481      0.004923
     -5.11912      3.09963     -1.11533        -0.000761      0.005123      0.006253
    -17.39977     10.21429     -1.11467         0.006544      0.001710      0.001868
    -11.25944      6.65696     -1.11500        -0.003772      0.004212      0.004354
     -9.26448      7.57234     -6.16998         0.002224     -0.001681     -0.009437
     -3.12415      4.01502     -6.17031        -0.000836     -0.001191     -0.004110
     -9.26448      0.45769     -6.16998        -0.005362      0.002343     -0.008964
     -9.31193      7.57234     -8.99365        -0.000104      0.005239     -0.009395
     -3.17160      4.01502     -8.99398         0.000451     -0.008162     -0.003022
      2.96872      0.45769     -8.99431         0.001635     -0.001343     -0.001035
    -11.28317      9.72955     -2.52683        -0.116892      0.038912      0.072154
     -5.14284      6.17222     -2.52716         0.001576      0.001104      0.001873
    -11.28317      2.61490     -2.52683         0.001401     -0.000342      0.002334
     -3.14788      0.94243     -7.58214         0.002912     -0.000649     -0.007753
     -3.14788      8.05708     -7.58214        -0.001400     -0.001940     -0.004502
     -9.28820      4.49975     -7.58182        -0.000414      0.000953     -0.001561
    -12.83358     10.37019     -2.47001         0.304047      0.030038     -1.202509
     -6.68591      6.81286     -2.48895        -0.004422     -0.001899     -0.002938
    -12.82624      3.25554     -2.48862        -0.004625     -0.002093     -0.002984
     -9.74010     10.37019     -2.56505        -0.044589     -0.013005     -0.001102
     -3.59977      6.81286     -2.56538         0.001356     -0.005779     -0.009118
     -9.74010      3.25554     -2.56505         0.001206      0.000404     -0.009208
     -1.60481      0.30179     -7.62036         0.003109      0.002638      0.013814
     -1.60481      7.41644     -7.62036         0.003259      0.004430      0.012785
     -7.74513      3.85912     -7.62003         0.003246     -0.000301      0.005510
     -4.69095      0.30179     -7.54393        -0.008487      0.003735      0.021063
     -4.69095      7.41644     -7.54393        -0.000168      0.003433      0.004026
    -10.83127      3.85912     -7.54360        -0.002411      0.000632      0.001180
     -5.14284      2.36786     -2.52716         0.000522     -0.012625     -0.004076
     -5.14284      9.48251     -2.52716        -0.005525      0.004335     -0.009917
    -11.28317      5.92518     -2.52683         0.000070      0.008431     -0.009946
     -9.28820      8.30412     -7.58182        -0.001852     -0.005318      0.015559
     -3.14788      4.74680     -7.58214         0.000565     -0.002026      0.005167
     -9.28820      1.18947     -7.58182         0.001238     -0.008321      0.007405
    -11.35123      8.83293     -5.04497        -0.023997      0.023587      0.036069
     -5.21090      5.27561     -5.04530         0.000068     -0.002829      0.000395
      0.92943      1.71828     -5.04562         0.003543     -0.002775      0.000176
    -11.21511      8.83293     -0.00870         0.036467     -0.019759      0.007692
     -5.07478      5.27561     -0.00903        -0.000947     -0.002926     -0.000366
    -11.21511      1.71828     -0.00870        -0.006790      0.001350      0.001381
     -3.07982      1.83905     -5.06401        -0.004844     -0.001546      0.004703
    -15.36047      8.95370     -5.06336         0.019628      0.012715      0.008755
     -9.22014      5.39637     -5.06368        -0.001219      0.001914      0.000736
     -3.21593      1.83905    -10.10028         0.001109      0.046429      0.023235
     -3.21593      8.95370    -10.10028        -0.002960      0.003215     -0.000479
     -9.35626      5.39637    -10.09995         0.001381     -0.004289      0.000011
    -15.35082      8.89332      0.00082        -0.035014     -0.020546      0.020744
     -9.21049      5.33599      0.00049        -0.000209      0.001452     -0.000091
     -3.07016      1.77866      0.00016         0.003493     -0.000276     -0.004161
     -7.21552      8.89332     -5.05449        -0.001863      0.000693      0.003007
     -1.07520      5.33599     -5.05482         0.000971      0.003466      0.000528
     -7.21552      1.77866     -5.05449         0.005955     -0.030348      0.019549
 -----------------------------------------------------------------------------------
    total drift:                                0.000024     -0.000105      0.000161
```

## Frequencies at the wave vectors that the supercell holds, in THz

(−0.333, 0.333, 0.000): 2.27 2.38 2.55 2.70 2.75 2.91 3.19 3.40 3.51 3.52 3.68 3.79 3.94 3.95 4.03 4.21 4.38 4.42 4.68 4.78 4.96 5.15 5.24 5.27 5.29 5.41 5.42 5.64 5.70 5.79 5.82 6.01 6.13 6.22 6.46 6.95 8.19 8.21 8.34 8.36 8.41 8.59 9.83 10.02 10.08 10.36 10.36 10.82 10.93 11.26 11.29 11.37 13.15 13.19 13.21 13.26 13.35 13.38 14.44 14.46 14.57 14.65 16.03 16.15 16.31 16.85 17.23 17.27 21.02 21.14 21.39 21.42 27.30 27.32 27.33 27.42 27.67 28.00 29.29 29.46 29.50 29.54 29.71 29.99 31.59 31.93 32.13 32.24 32.42 32.79

Further known sources of error: the phonons' missing dipole–dipole term.
